# Powder patterns and thermal motion: NaB4SbF16, polymorph S18

DFT here is VASP in r²SCAN+rVV10.

The nominal charges in NaB4SbF16 are Na +1, B +3, Sb +3 and F -1.

Conventional cell of polymorph S18 at 300 K, from DFT's static cell and the learned potential's expansion by zero-point and thermal motion together
| Space group | a (Å) | b | c | α (°) | β | γ |
| --- | --- | --- | --- | --- | --- | --- |
| P1 | 6.515 | 6.974 | 6.891 | 73.3 | 66.9 | 82.8 |

Its highest X-ray peaks from 2θ = 3.1° to 70°, simulated for a wavelength of 1.5406 Å and lines 0.12° wide, each given by the reflection that adds the most at its top, and how far the learned potential's own cell would shift that
| h k l | d (Å) | 2θ (°) | Peak's height (highest = 100) | Shift in 2θ (°) |
| --- | --- | --- | --- | --- |
| 0 1 0 | 6.680 | 13.24 | 70 | −0.30 |
| 0 0 1 | 6.119 | 14.46 | 87 | −0.12 |
| 1 0 0 | 5.991 | 14.77 | 63 | −0.07 |
| 0 1 −1 | 4.021 | 22.09 | 100 | −0.43 |
| 0 2 0 | 3.340 | 26.67 | 58 | −0.62 |
| 0 2 1 | 3.317 | 26.86 | 56 | −0.41 |

Mean square displacements in S18 at 300 K, in the learned potential (Å²)
| B | F | Na | Sb |
| --- | --- | --- | --- |
| 0.0247 | 0.0429 | 0.0280 | 0.0178 |

Limits and warnings
Texture, absorption, anomalous scattering and diffuse scattering are left out.
Neutrons are strongly absorbed by natural B, and that absorption is left out.
With the force constants interpolated between the supercell's own wave vectors, S18 has imaginary modes down to 0.29i THz, which are left out of any sum that meets them. At q = (1/18, −1/6, 1/18) in the conventional cell's reciprocal axes, interpolation gives 0.29i THz, and a supercell that holds that wave vector gives 0.50 THz. So that mode is an artefact of the interpolation.
In S18 56% of the rms force at 300 K isn't harmonic, so its values at that temperature and above are rough.
For Na in S18 43% of the rms force isn't harmonic at 100 K, so that element's motion is rough from there.
No separate long-range electric term is added to the phonons, so the splitting of longitudinal from transverse optical modes is missing at Γ and rough near it.
